# Charges and bonding: CaCu5P4O16, polymorph S29

The nominal charges in CaCu5P4O16 are Ca +2, Cu +2, P +5 and O -2.

Charges and bonding of CaCu5P4O16 in polymorph S29
Structure: S29 (P-1), 52 atoms
Spins: collinear, with opposed sublattices, the lowest order found in this cell; U − J: Cu 3.3 eV, as calculated in VASP for this composition, chosen within the range tried to match HSE06's moment
Method: Bader basins of the density in r²SCAN+U with rVV10, by critic2

Bader charges (e) and basin volumes (Å³), as each element's mean (± is the change with lighter settings and to HSE06, and at least 0.01)
Ca: +1.66 ± 0.01, nominal charge +2, volume 12.0
Cu: +1.33 ± 0.01, nominal charge +2, volume 10.0, sites from +1.29 to +1.36
P: +3.73 ± 0.02, nominal charge +5, volume 3.0
O: -1.45 ± 0.01, nominal charge -2, volume 13.4, sites from -1.54 to -1.42
Nominal charges are assumed with the formula, for every polymorph alike, and need not be this structure's oxidation states

Hirshfeld charges (e), as each element's mean
Ca +0.32, Cu +0.57, P +0.39, O -0.29

Least density on the line between neighbours (e/Å³), as a mean, with their mean distance and the ELF there
P–O: 1.49 at 1.54 Å, ELF 0.80
Cu–O: 0.56 at 1.98 Å, ELF 0.13
Ca–O: 0.22 at 2.41 Å, ELF 0.06

Range of the smooth density's electrostatic energy at the nuclei, among each element's sites (eV; not core levels: no exchange, correlation or one-centre terms)
Ca 0.00, Cu 0.28, P 0.39, O 1.29

Moments of 0.1 μB or more, in spheres (radii Cu 0.86 Å; the spin outside is missed, so projected moments can be larger)
Cu +0.79, -0.79, -0.76, -0.76, +0.78, -0.76, +0.78, -0.76, -0.79, +0.79

Wall time and hardware
r²SCAN+rVV10+U, self-consistent (for the charges), in VASP at 600 eV, 52 atoms of S29 (P-1), 5 k-points, 272 bands: 1967 s on 16 CPU cores (Intel(R) Xeon(R) Processor @ 2.80GHz)
r²SCAN+rVV10+U, ELF of converged orbitals (for the charges), in VASP at 600 eV, 52 atoms of S29 (P-1), 5 k-points, 272 bands: 16 s on 16 CPU cores (Intel(R) Xeon(R) Processor @ 2.80GHz)
r²SCAN+U, self-consistent (for the charges' error bars), in VASP at 500 eV, 52 atoms of S29 (P-1), 4 k-points, 269 bands: 651 s on 16 CPU cores (AMD EPYC)
HSE06, self-consistent from converged r²SCAN+U orbitals (for the charges' error bars), in VASP at 500 eV, 52 atoms of S29 (P-1), 4 k-points, 232 bands: 7429 s on 16 CPU cores (AMD EPYC)
Bader basins in critic2, 52 atoms of S29 (P-1), grid 80×108×240: 6.9 s with 16 CPU threads (Intel(R) Xeon(R) Processor @ 2.80GHz)
Hirshfeld charges in critic2, 52 atoms of S29 (P-1), grid 80×108×240: 17.0 s with 16 CPU threads (Intel(R) Xeon(R) Processor @ 2.80GHz)
